# Thermal conductivity of the lattice: Na9CaCu9Hg6Pd2Br36, polymorph S11

The nominal charges in Na9CaCu9Hg6Pd2Br36 are Na +1, Ca +2, Cu +1, Hg +2, Pd +2 and Br -1.

Thermal conductivity of the lattice of polymorph S11, from three-phonon and isotope scattering in the learned potential (phono3py, relaxation times, with the terms between branches)
| T (K) | Mean over directions (W/(m K)) | Share from coherence between branches |
| --- | --- | --- |
| 100 | 0.239 | 56% |
| 200 | 0.222 | 77% |
| 300 | 0.221 | 85% |
| 600 | 0.230 | 93% |
| 900 | 0.239 | 95% |

At 300 K, in W/(m K)
| Mean | Error bar | Along a | Along b | Along c | Mean with 30 nm grains |
| --- | --- | --- | --- | --- | --- |
| 0.221 | ±0.015 | 0.234 | 0.220 | 0.216 | 0.215 |

Sources of the error bar of S11, added in quadrature
| Source | Arithmetic | Change (W/(m K)) |
| --- | --- | --- |
| Mesh, carried on to an endless one | (0.221 − 0.216)/(∛(64/27) − 1) | 0.015 |
| Range of the constants | 0.214 − 0.216 | −0.002 |

Diffusivity κ/C and effusivity √(κC) of S11, from the mean conductivity and the harmonic heat capacity
| T (K) | κ (W/(m K)) | C (MJ/(m³ K)) | Diffusivity (mm²/s) | Effusivity (W √s/(m² K)) |
| --- | --- | --- | --- | --- |
| 100 | 0.239 | 1.20 | 0.199 | 540 |
| 300 | 0.221 | 1.47 | 0.150 | 570 |
| 600 | 0.230 | 1.50 | 0.153 | 590 |

The modes of S11 at 300 K, with medians weighted by the heat carried as particles
| Median frequency (THz) | Speed (km/s) | Lifetime (ps) | Mean free path (nm) |
| --- | --- | --- | --- |
| 0.4 | 1.02 | 4.7 | 5.6 |

Anharmonicity of S11
| T (K) | Width ÷ frequency, capped at 100%, mean by heat capacity | Heat capacity in overdamped modes | Anharmonic share of the rms force |
| --- | --- | --- | --- |
| 100 | 3.5% | 0.0% | 31% |
| 300 | 10.5% | 0.0% | 98% |
| 600 | 20.9% | 0.1% | 94% |

Limits and warnings
The bar is the mean's alone, and covers the mesh and the range of the third-order constants, but those constants weren't tested against DFT for S11. It doesn't cover the harmonic supercell's size, four-phonon scattering, the shift of frequencies with temperature or defects, which may matter more.
In S11 the modes' widths at 300 K average 10% of their frequencies, counting none as over 100%, and modes wider than their frequency hold 0.0% of the heat capacity. The theory takes the widths to be small, so the value is far rougher than its bar.
For these phonons DFT's structure of S11 was relaxed afresh in the learned potential, which changed it by 1.3% in volume and up to 0.61 Å in an atom's place. The phonons are those of the result, which can differ from the search's structure too.
In S11 98% of the rms force at 300 K isn't harmonic, so its values at that temperature and above are rough.
For Cu in S11 51% of the rms force isn't harmonic at 100 K, so that element's motion is rough from there.
No separate long-range electric term is added to the phonons, so the splitting of longitudinal from transverse optical modes is missing at Γ and rough near it.
The values are for a perfect crystal, and assume that the phase survives at each temperature.

Wall time and hardware
The test of anharmonicity, the third-order constants and phono3py's three runs, in the learned potential, for S11 (63 atoms in the cell): 2,160 s on one H100 and 20 CPU cores, both shared with up to five other calculations.


